# A comparison of methods: DyZnBi2Cl11 (part 2 of 2)

The nominal charges in DyZnBi2Cl11 are Dy +3, Zn +2, Bi +3 and Cl -1.

VASP's OUTCAR for polymorph S81, relaxed in r2SCAN+rVV10
  FREE ENERGIE OF THE ION-ELECTRON SYSTEM (eV)
  ---------------------------------------------------
  free  energy   TOTEN  =      -486.82373722 eV
  energy  without entropy=     -486.82373722  energy(sigma->0) =     -486.82373722
  in kB      -2.13389    -0.44621    -0.54638    -0.00572    -0.06223     0.00253
  external pressure =       -1.04 kB  Pullay stress =        0.00 kB
 VOLUME and BASIS-vectors are now :
 -----------------------------------------------------------------------------
  energy-cutoff  :      600.00
  volume of cell :      780.91
      direct lattice vectors                 reciprocal lattice vectors
     3.848513681 -0.002078419 -0.004813558     0.259840040 -0.000082230 -0.000390959
     0.004760870 14.656734869  0.081434376     0.000004839  0.068370547 -0.025652669
     0.022521051  5.205222832 13.873177909     0.000090128 -0.000401358  0.072231981
  length of vectors
     3.848517253 14.656961869 14.817554360     0.259840347  0.073024593  0.072233153

VASP's OUTCAR for polymorph S735, relaxed in r2SCAN+D3(BJ)
  FREE ENERGIE OF THE ION-ELECTRON SYSTEM (eV)
  ---------------------------------------------------
  free  energy   TOTEN  =      -498.10883573 eV
  energy  without entropy=     -498.10883573  energy(sigma->0) =     -498.10883573
 Edisp (eV)   -3.24279
  in kB      -0.53384    -0.38031    -0.65449    -0.01118     0.00451     0.01787
  external pressure =       -0.52 kB  Pullay stress =        0.00 kB
 VOLUME and BASIS-vectors are now :
 -----------------------------------------------------------------------------
  energy-cutoff  :      600.00
  volume of cell :      825.07
      direct lattice vectors                 reciprocal lattice vectors
     3.907185003 -0.000170705 -0.000896400     0.255938086 -0.040698629  0.004907712
     1.948174097 12.252070927  0.006222056     0.000001313  0.081623633 -0.009820340
    -0.000751574  2.073741249 17.236296386     0.000013310 -0.000031582  0.058020904
  length of vectors
     3.907185110 12.405993028 17.360596661     0.259200247  0.082212265  0.058020914

VASP's OUTCAR for polymorph S735, relaxed in r2SCAN+D4
  FREE ENERGIE OF THE ION-ELECTRON SYSTEM (eV)
  ---------------------------------------------------
  free  energy   TOTEN  =      -497.50211293 eV
  energy  without entropy=     -497.50211293  energy(sigma->0) =     -497.50211293
  Edisp (eV):   -2.58305
  in kB      -0.45221    -0.65069    -0.82519     0.03691    -0.01451     0.01709
  external pressure =       -0.64 kB  Pullay stress =        0.00 kB
 VOLUME and BASIS-vectors are now :
 -----------------------------------------------------------------------------
  energy-cutoff  :      600.00
  volume of cell :      840.41
      direct lattice vectors                 reciprocal lattice vectors
     3.911549134  0.000440978 -0.000968570     0.255658916 -0.040205960  0.004833275
     1.952255028 12.412494746 -0.011409017    -0.000011474  0.080556906 -0.009661958
    -0.000744079  2.075893735 17.307835370     0.000014299  0.000050852  0.057771202
  length of vectors
     3.911549279 12.565088765 17.431881727     0.258846211  0.081134263  0.057771226

VASP's OUTCAR for polymorph S735, relaxed in r2SCAN+rVV10
  FREE ENERGIE OF THE ION-ELECTRON SYSTEM (eV)
  ---------------------------------------------------
  free  energy   TOTEN  =      -486.53383912 eV
  energy  without entropy=     -486.53383912  energy(sigma->0) =     -486.53383912
  in kB      -0.76418     0.16501    -0.33742     0.02545     0.02290    -0.02726
  external pressure =       -0.31 kB  Pullay stress =        0.00 kB
 VOLUME and BASIS-vectors are now :
 -----------------------------------------------------------------------------
  energy-cutoff  :      600.00
  volume of cell :      816.25
      direct lattice vectors                 reciprocal lattice vectors
     3.907993834 -0.019818576  0.000559267     0.256086279  0.039679869  0.005006560
    -1.887413064 12.176404059  0.036447245     0.000415219  0.082160293  0.010062769
    -0.009836713 -2.101725161 17.160529461    -0.000009228 -0.000175793  0.058251725
  length of vectors
     3.908044126 12.321869675 17.288756948     0.259190547  0.082775271  0.058251991

VASP's OUTCAR for polymorph S83, relaxed in r2SCAN+D3(BJ)
  FREE ENERGIE OF THE ION-ELECTRON SYSTEM (eV)
  ---------------------------------------------------
  free  energy   TOTEN  =      -996.64800255 eV
  energy  without entropy=     -996.64800255  energy(sigma->0) =     -996.64800255
 Edisp (eV)   -6.78055
  in kB      -0.65892    -0.48122    -0.51562    -0.00077     0.02954     0.00254
  external pressure =       -0.55 kB  Pullay stress =        0.00 kB
 VOLUME and BASIS-vectors are now :
 -----------------------------------------------------------------------------
  energy-cutoff  :      600.00
  volume of cell :     1570.79
      direct lattice vectors                 reciprocal lattice vectors
     3.839849850  0.000577569 -0.000202340     0.260426914 -0.000406765  0.000066018
     0.032306715 20.679155840 -0.030024816    -0.000008101  0.048334990 -0.015769329
     0.005063321  6.450864805 19.772714647     0.000002653  0.000073392  0.050550800
  length of vectors
     3.839849898 20.679202873 20.798411643     0.260427240  0.050842335  0.050550853

VASP's OUTCAR for polymorph S83, relaxed in r2SCAN+D4
  FREE ENERGIE OF THE ION-ELECTRON SYSTEM (eV)
  ---------------------------------------------------
  free  energy   TOTEN  =      -995.34051681 eV
  energy  without entropy=     -995.34051681  energy(sigma->0) =     -995.34051681
  Edisp (eV):   -5.40665
  in kB      -0.67017    -0.40999    -0.39884     0.00157    -0.04890     0.00034
  external pressure =       -0.49 kB  Pullay stress =        0.00 kB
 VOLUME and BASIS-vectors are now :
 -----------------------------------------------------------------------------
  energy-cutoff  :      600.00
  volume of cell :     1587.25
      direct lattice vectors                 reciprocal lattice vectors
     3.844871861  0.001282642 -0.000254364     0.260086846 -0.000452144  0.000067879
     0.036123486 20.766374732 -0.086158894    -0.000017072  0.048090232 -0.015562352
     0.005987327  6.424501458 19.852761045     0.000003258  0.000208701  0.050303289
  length of vectors
     3.844872083 20.766584885 20.866393458     0.260087248  0.050545599  0.050303722

VASP's OUTCAR for polymorph S83, relaxed in r2SCAN+rVV10
  FREE ENERGIE OF THE ION-ELECTRON SYSTEM (eV)
  ---------------------------------------------------
  free  energy   TOTEN  =      -973.64115896 eV
  energy  without entropy=     -973.64115896  energy(sigma->0) =     -973.64115896
  in kB      -2.29571    -0.71989    -0.66795     0.00488    -0.05517     0.00230
  external pressure =       -1.23 kB  Pullay stress =        0.00 kB
 VOLUME and BASIS-vectors are now :
 -----------------------------------------------------------------------------
  energy-cutoff  :      600.00
  volume of cell :     1564.67
      direct lattice vectors                 reciprocal lattice vectors
     3.847548590 -0.004885617 -0.003256570     0.259904722 -0.000698744 -0.000165152
     0.055372084 20.619198296 -0.097339848     0.000047846  0.048422281 -0.016116115
     0.030132591  6.553860786 19.691739308     0.000043219  0.000239245  0.050703024
  length of vectors
     3.847553070 20.619502406 20.753761012     0.259905714  0.051033800  0.050703606

VASP's OUTCAR for polymorph S94, relaxed in r2SCAN+D3(BJ)
  FREE ENERGIE OF THE ION-ELECTRON SYSTEM (eV)
  ---------------------------------------------------
  free  energy   TOTEN  =      -996.64211664 eV
  energy  without entropy=     -996.64211664  energy(sigma->0) =     -996.64211664
 Edisp (eV)   -6.78411
  in kB      -0.63101    -0.43815    -0.44194    -0.00612     0.02122     0.00329
  external pressure =       -0.50 kB  Pullay stress =        0.00 kB
 VOLUME and BASIS-vectors are now :
 -----------------------------------------------------------------------------
  energy-cutoff  :      600.00
  volume of cell :     1569.99
      direct lattice vectors                 reciprocal lattice vectors
     3.840320219  0.000411539 -0.002030537     0.260394871 -0.000379761 -0.000230593
     0.029922203 20.536418661 -0.031851014    -0.000013582  0.048669461 -0.015822891
     0.027053604  6.468660582 19.896860163     0.000026552  0.000077872  0.050233833
  length of vectors
     3.840320778 20.536465159 20.921982362     0.260395250  0.051176953  0.050233901

VASP's OUTCAR for polymorph S94, relaxed in r2SCAN+D4
  FREE ENERGIE OF THE ION-ELECTRON SYSTEM (eV)
  ---------------------------------------------------
  free  energy   TOTEN  =      -995.33936949 eV
  energy  without entropy=     -995.33936949  energy(sigma->0) =     -995.33936949
  Edisp (eV):   -5.41241
  in kB      -0.66036    -0.44817    -0.45575    -0.01425    -0.00729    -0.00436
  external pressure =       -0.52 kB  Pullay stress =        0.00 kB
 VOLUME and BASIS-vectors are now :
 -----------------------------------------------------------------------------
  energy-cutoff  :      600.00
  volume of cell :     1587.18
      direct lattice vectors                 reciprocal lattice vectors
     3.844972184  0.000860114 -0.001549261     0.260079890 -0.000409130 -0.000262923
     0.032343357 20.619353018 -0.091834257    -0.000017116  0.048428705 -0.015593290
     0.030335265  6.436802615 19.991001762     0.000020077  0.000222439  0.049950853
  length of vectors
     3.844972593 20.619582888 21.001749918     0.260080345  0.050877209  0.049951353

VASP's OUTCAR for polymorph S94, relaxed in r2SCAN+rVV10
  FREE ENERGIE OF THE ION-ELECTRON SYSTEM (eV)
  ---------------------------------------------------
  free  energy   TOTEN  =      -973.63535863 eV
  energy  without entropy=     -973.63535863  energy(sigma->0) =     -973.63535863
  in kB      -1.57941    -0.19174    -0.18589    -0.00097    -0.02150    -0.11170
  external pressure =       -0.65 kB  Pullay stress =        0.00 kB
 VOLUME and BASIS-vectors are now :
 -----------------------------------------------------------------------------
  energy-cutoff  :      600.00
  volume of cell :     1561.09
      direct lattice vectors                 reciprocal lattice vectors
     3.845918311 -0.001871342 -0.009516750     0.260013190 -0.000481281 -0.001009861
     0.037451836 20.469782030 -0.112631306    -0.000016431  0.048763232 -0.016228888
     0.089067751  6.587408701 19.793215749     0.000124923  0.000277251  0.050429527
  length of vectors
     3.845930541 20.470126155 20.860807179     0.260015597  0.051392897  0.050430444

VASP's OUTCAR for ZnCl2, relaxed in r2SCAN+D3(BJ)
  FREE ENERGIE OF THE ION-ELECTRON SYSTEM (eV)
  ---------------------------------------------------
  free  energy   TOTEN  =       -50.76463679 eV
  energy  without entropy=      -50.76463679  energy(sigma->0) =      -50.76463679
 Edisp (eV)   -0.60302
  in kB      -0.43425    -0.43425    -0.20746     0.00000     0.00000     0.00000
  external pressure =       -0.36 kB  Pullay stress =        0.00 kB
 VOLUME and BASIS-vectors are now :
 -----------------------------------------------------------------------------
  energy-cutoff  :      600.00
  volume of cell :      142.77
      direct lattice vectors                 reciprocal lattice vectors
     3.668484570  0.000000000  0.000000000     0.272592124  0.000000000  0.000000000
     0.000000000  3.668484570  0.000000000     0.000000000  0.272592124  0.000000000
     0.000000000  0.000000000 10.609104365     0.000000000  0.000000000  0.094258664
  length of vectors
     3.668484570  3.668484570 10.609104365     0.272592124  0.272592124  0.094258664

VASP's OUTCAR for ZnCl2, relaxed in r2SCAN+D4
  FREE ENERGIE OF THE ION-ELECTRON SYSTEM (eV)
  ---------------------------------------------------
  free  energy   TOTEN  =       -50.65192086 eV
  energy  without entropy=      -50.65192086  energy(sigma->0) =      -50.65192086
  Edisp (eV):   -0.48514
  in kB      -0.49378    -0.49378    -0.23877     0.00000     0.00000     0.00000
  external pressure =       -0.41 kB  Pullay stress =        0.00 kB
 VOLUME and BASIS-vectors are now :
 -----------------------------------------------------------------------------
  energy-cutoff  :      600.00
  volume of cell :      144.10
      direct lattice vectors                 reciprocal lattice vectors
     3.672969513  0.000000000  0.000000000     0.272259270  0.000000000  0.000000000
     0.000000000  3.672969513  0.000000000     0.000000000  0.272259270  0.000000000
     0.000000000  0.000000000 10.681634962     0.000000000  0.000000000  0.093618627
  length of vectors
     3.672969513  3.672969513 10.681634962     0.272259270  0.272259270  0.093618627

VASP's OUTCAR for ZnCl2, relaxed in r2SCAN+rVV10
  FREE ENERGIE OF THE ION-ELECTRON SYSTEM (eV)
  ---------------------------------------------------
  free  energy   TOTEN  =       -48.38832634 eV
  energy  without entropy=      -48.38832634  energy(sigma->0) =      -48.38832634
  in kB       0.03445     0.03445    -0.36768     0.00000     0.00000     0.00000
  external pressure =       -0.10 kB  Pullay stress =        0.00 kB
 VOLUME and BASIS-vectors are now :
 -----------------------------------------------------------------------------
  energy-cutoff  :      600.00
  volume of cell :      141.39
      direct lattice vectors                 reciprocal lattice vectors
     3.657722221  0.000000000  0.000000000     0.273394189  0.000000000  0.000000000
     0.000000000  3.657722221  0.000000000     0.000000000  0.273394189  0.000000000
     0.000000000  0.000000000 10.568213335     0.000000000  0.000000000  0.094623374
  length of vectors
     3.657722221  3.657722221 10.568213335     0.273394189  0.273394189  0.094623374

VASP's OUTCAR for DyCl3 (Cmcm), relaxed in r2SCAN+D3(BJ)
  FREE ENERGIE OF THE ION-ELECTRON SYSTEM (eV)
  ---------------------------------------------------
  free  energy   TOTEN  =      -122.10071837 eV
  energy  without entropy=     -122.10071837  energy(sigma->0) =     -122.10071837
 Edisp (eV)   -1.00242
  in kB      -0.16781    -0.13793    -0.11718     0.00000     0.00000     0.00000
  external pressure =       -0.14 kB  Pullay stress =        0.00 kB
 VOLUME and BASIS-vectors are now :
 -----------------------------------------------------------------------------
  energy-cutoff  :      600.00
  volume of cell :      189.20
      direct lattice vectors                 reciprocal lattice vectors
    -3.776851011 -0.000000000  0.000000000    -0.264770836 -0.084533750 -0.000000000
    -1.888425505  5.914797316  0.000000000     0.000000000  0.169067501  0.000000000
     0.000000000  0.000000000 -8.469350283    -0.000000000  0.000000000 -0.118072812
  length of vectors
     3.776851011  6.208943402  8.469350283     0.277938034  0.169067501  0.118072812

VASP's OUTCAR for DyCl3 (Cmcm), relaxed in r2SCAN+D4
  FREE ENERGIE OF THE ION-ELECTRON SYSTEM (eV)
  ---------------------------------------------------
  free  energy   TOTEN  =      -121.81883396 eV
  energy  without entropy=     -121.81883396  energy(sigma->0) =     -121.81883396
  Edisp (eV):   -0.70806
  in kB      -0.24951    -0.15484    -0.25197     0.00000     0.00000     0.00000
  external pressure =       -0.22 kB  Pullay stress =        0.00 kB
 VOLUME and BASIS-vectors are now :
 -----------------------------------------------------------------------------
  energy-cutoff  :      600.00
  volume of cell :      191.92
      direct lattice vectors                 reciprocal lattice vectors
    -3.779676141 -0.000000000  0.000000000    -0.264572932 -0.083587323 -0.000000000
    -1.889838071  5.981768290  0.000000000     0.000000000  0.167174647  0.000000000
     0.000000000  0.000000000 -8.488481561    -0.000000000  0.000000000 -0.117806700
  length of vectors
     3.779676141  6.273200125  8.488481561     0.277462929  0.167174647  0.117806700

VASP's OUTCAR for DyCl3 (Cmcm), relaxed in r2SCAN+rVV10
  FREE ENERGIE OF THE ION-ELECTRON SYSTEM (eV)
  ---------------------------------------------------
  free  energy   TOTEN  =      -119.43546942 eV
  energy  without entropy=     -119.43546942  energy(sigma->0) =     -119.43546942
  in kB       0.65878    -0.36075    -0.26622     0.00000     0.00000     0.00000
  external pressure =        0.01 kB  Pullay stress =        0.00 kB
 VOLUME and BASIS-vectors are now :
 -----------------------------------------------------------------------------
  energy-cutoff  :      600.00
  volume of cell :      188.07
      direct lattice vectors                 reciprocal lattice vectors
    -3.774692473 -0.000000000  0.000000000    -0.264922244 -0.084970591 -0.000000000
    -1.887346236  5.884388862  0.000000000     0.000000000  0.169941182  0.000000000
     0.000000000  0.000000000 -8.467123052    -0.000000000  0.000000000 -0.118103870
  length of vectors
     3.774692473  6.179652749  8.467123052     0.278215378  0.169941182  0.118103870

VASP's OUTCAR for BiCl3, relaxed in r2SCAN+D3(BJ)
  FREE ENERGIE OF THE ION-ELECTRON SYSTEM (eV)
  ---------------------------------------------------
  free  energy   TOTEN  =      -326.01737165 eV
  energy  without entropy=     -326.01737165  energy(sigma->0) =     -326.01737165
 Edisp (eV)   -1.95965
  in kB      -0.63127    -0.85464    -0.59715     0.00000     0.00000     0.00000
  external pressure =       -0.69 kB  Pullay stress =        0.00 kB
 VOLUME and BASIS-vectors are now :
 -----------------------------------------------------------------------------
  energy-cutoff  :      600.00
  volume of cell :      421.03
      direct lattice vectors                 reciprocal lattice vectors
     0.000000000  0.000000000  6.286794090     0.000000000  0.000000000  0.159063584
     7.557020989  0.000000000  0.000000000     0.132327276  0.000000000  0.000000000
     0.000000000  8.861925558  0.000000000     0.000000000  0.112842293  0.000000000
  length of vectors
     6.286794090  7.557020989  8.861925558     0.159063584  0.132327276  0.112842293

VASP's OUTCAR for BiCl3, relaxed in r2SCAN+D4
  FREE ENERGIE OF THE ION-ELECTRON SYSTEM (eV)
  ---------------------------------------------------
  free  energy   TOTEN  =      -325.71715297 eV
  energy  without entropy=     -325.71715297  energy(sigma->0) =     -325.71715297
  Edisp (eV):   -1.63409
  in kB      -0.70041    -0.93008    -0.58494     0.00000     0.00000     0.00000
  external pressure =       -0.74 kB  Pullay stress =        0.00 kB
 VOLUME and BASIS-vectors are now :
 -----------------------------------------------------------------------------
  energy-cutoff  :      600.00
  volume of cell :      427.53
      direct lattice vectors                 reciprocal lattice vectors
     0.000000000  0.000000000  6.319368405     0.000000000  0.000000000  0.158243662
     7.601585367  0.000000000  0.000000000     0.131551506  0.000000000  0.000000000
     0.000000000  8.900076056  0.000000000     0.000000000  0.112358590  0.000000000
  length of vectors
     6.319368405  7.601585367  8.900076056     0.158243662  0.131551506  0.112358590

VASP's OUTCAR for BiCl3, relaxed in r2SCAN+rVV10
  FREE ENERGIE OF THE ION-ELECTRON SYSTEM (eV)
  ---------------------------------------------------
  free  energy   TOTEN  =      -319.56059306 eV
  energy  without entropy=     -319.56059306  energy(sigma->0) =     -319.56059306
  in kB      -0.29619    -0.71087    -0.46054     0.00000     0.00000     0.00000
  external pressure =       -0.49 kB  Pullay stress =        0.00 kB
 VOLUME and BASIS-vectors are now :
 -----------------------------------------------------------------------------
  energy-cutoff  :      600.00
  volume of cell :      415.77
      direct lattice vectors                 reciprocal lattice vectors
     0.000000000  0.000000000  6.255578953     0.000000000  0.000000000  0.159857306
     7.512554472  0.000000000  0.000000000     0.133110516  0.000000000  0.000000000
     0.000000000  8.846943314  0.000000000     0.000000000  0.113033391  0.000000000
  length of vectors
     6.255578953  7.512554472  8.846943314     0.159857306  0.133110516  0.113033391

VASP's OUTCAR for DyCl3 (R-3c), relaxed in r2SCAN+D3(BJ)
  FREE ENERGIE OF THE ION-ELECTRON SYSTEM (eV)
  ---------------------------------------------------
  free  energy   TOTEN  =      -121.90700437 eV
  energy  without entropy=     -121.90700437  energy(sigma->0) =     -121.90700437
 Edisp (eV)   -0.87039
  in kB      -0.12394    -0.12394    -0.13126    -0.00000     0.00000     0.00000
  external pressure =       -0.13 kB  Pullay stress =        0.00 kB
 VOLUME and BASIS-vectors are now :
 -----------------------------------------------------------------------------
  energy-cutoff  :      600.00
  volume of cell :      219.52
      direct lattice vectors                 reciprocal lattice vectors
    -3.235154312  5.603451639  0.000000000    -0.154552133  0.089230716  0.055054570
     3.235154312  5.603451639  0.000000000     0.154552133  0.089230716  0.055054570
    -0.000000000  3.735634426 -6.054598756    -0.000000000  0.000000000 -0.165163711
  length of vectors
     6.470308625  6.470308625  7.114290594     0.186760510  0.186760510  0.165163711

VASP's OUTCAR for DyCl3 (R-3c), relaxed in r2SCAN+D4
  FREE ENERGIE OF THE ION-ELECTRON SYSTEM (eV)
  ---------------------------------------------------
  free  energy   TOTEN  =      -121.67181104 eV
  energy  without entropy=     -121.67181104  energy(sigma->0) =     -121.67181104
  Edisp (eV):   -0.62843
  in kB      -0.10709    -0.10709    -0.14461    -0.00000    -0.00000     0.00000
  external pressure =       -0.12 kB  Pullay stress =        0.00 kB
 VOLUME and BASIS-vectors are now :
 -----------------------------------------------------------------------------
  energy-cutoff  :      600.00
  volume of cell :      221.53
      direct lattice vectors                 reciprocal lattice vectors
    -3.247531188  5.624889016  0.000000000    -0.153963110  0.088890643  0.054971964
     3.247531188  5.624889016  0.000000000     0.153963110  0.088890643  0.054971964
    -0.000000000  3.749926011 -6.063696998    -0.000000000  0.000000000 -0.164915892
  length of vectors
     6.495062375  6.495062375  7.129541806     0.186086276  0.186086276  0.164915892

VASP's OUTCAR for DyCl3 (R-3c), relaxed in r2SCAN+rVV10
  FREE ENERGIE OF THE ION-ELECTRON SYSTEM (eV)
  ---------------------------------------------------
  free  energy   TOTEN  =      -119.18160782 eV
  energy  without entropy=     -119.18160782  energy(sigma->0) =     -119.18160782
  in kB       0.02375     0.02375     0.08808     0.00000     0.00000     0.00000
  external pressure =        0.05 kB  Pullay stress =        0.00 kB
 VOLUME and BASIS-vectors are now :
 -----------------------------------------------------------------------------
  energy-cutoff  :      600.00
  volume of cell :      217.85
      direct lattice vectors                 reciprocal lattice vectors
    -3.225023069  5.585903810 -0.000000000    -0.155037651  0.089511029  0.055128181
     3.225023069  5.585903810 -0.000000000     0.155037651  0.089511029 -0.110256361
    -3.225023069 -1.861967937 -6.046514322    -0.000000000 -0.000000000 -0.165384542
  length of vectors
     6.450046137  6.450046137  7.101269875     0.187317948  0.210250714  0.165384542

VASP's OUTCAR for BiCl3 gas, relaxed in r2SCAN+D3(BJ)
  FREE ENERGIE OF THE ION-ELECTRON SYSTEM (eV)
  ---------------------------------------------------
  free  energy   TOTEN  =       -80.22227411 eV
  energy  without entropy=      -80.22227411  energy(sigma->0) =      -80.22227411
 Edisp (eV)   -0.04565
  in kB      -0.03266    -0.02978    -0.03225    -0.00289     0.00197    -0.00290
  external pressure =       -0.03 kB  Pullay stress =        0.00 kB
 VOLUME and BASIS-vectors are now :
 -----------------------------------------------------------------------------
  energy-cutoff  :      600.00
  volume of cell :     2737.21
      direct lattice vectors                 reciprocal lattice vectors
    13.432710000  0.000000000  0.000000000     0.074445142 -0.000000000 -0.000000000
     0.000000000 14.270920000  0.000000000     0.000000000  0.070072567 -0.000000000
     0.000000000  0.000000000 14.278840000     0.000000000 -0.000000000  0.070033700
  length of vectors
    13.432710000 14.270920000 14.278840000     0.074445142  0.070072567  0.070033700

VASP's OUTCAR for BiCl3 gas, relaxed in r2SCAN+D4
  FREE ENERGIE OF THE ION-ELECTRON SYSTEM (eV)
  ---------------------------------------------------
  free  energy   TOTEN  =       -80.21636545 eV
  energy  without entropy=      -80.21636545  energy(sigma->0) =      -80.21636545
  Edisp (eV):   -0.03974
  in kB      -0.03269    -0.02984    -0.03215    -0.00290     0.00192    -0.00295
  external pressure =       -0.03 kB  Pullay stress =        0.00 kB
 VOLUME and BASIS-vectors are now :
 -----------------------------------------------------------------------------
  energy-cutoff  :      600.00
  volume of cell :     2737.21
      direct lattice vectors                 reciprocal lattice vectors
    13.432710000  0.000000000  0.000000000     0.074445142 -0.000000000 -0.000000000
     0.000000000 14.270920000  0.000000000     0.000000000  0.070072567 -0.000000000
     0.000000000  0.000000000 14.278840000     0.000000000 -0.000000000  0.070033700
  length of vectors
    13.432710000 14.270920000 14.278840000     0.074445142  0.070072567  0.070033700

VASP's OUTCAR for BiCl3 gas, relaxed in r2SCAN+rVV10
  FREE ENERGIE OF THE ION-ELECTRON SYSTEM (eV)
  ---------------------------------------------------
  free  energy   TOTEN  =       -78.53949513 eV
  energy  without entropy=      -78.53949513  energy(sigma->0) =      -78.53949513
  in kB      -0.03494    -0.03040    -0.03462    -0.00144    -0.00146     0.00055
  external pressure =       -0.03 kB  Pullay stress =        0.00 kB
 VOLUME and BASIS-vectors are now :
 -----------------------------------------------------------------------------
  energy-cutoff  :      600.00
  volume of cell :     2737.21
      direct lattice vectors                 reciprocal lattice vectors
    13.432710000  0.000000000 -0.000000000     0.074445142 -0.000000000 -0.000000000
     0.000000000 14.270920000  0.000000000    -0.000000000  0.070072567 -0.000000000
     0.000000000  0.000000000 14.278840000     0.000000000 -0.000000000  0.070033700
  length of vectors
    13.432710000 14.270920000 14.278840000     0.074445142  0.070072567  0.070033700
